# Thermal expansion and heat capacity: LiAgH2O2, polymorph F2

The nominal charges in LiAgH2O2 are Li +1, Ag +1, H +1 and O -2.

Thermal expansion and heat capacity of polymorph F2, from harmonic phonons in the learned potential
Polymorph F2 is an ensemble of orderings. The values are for ordering F2-1 (P1, 48 atoms) and ordering F2-2 (P1, 48 atoms), which stand for 73% and 27% of its weight at 300 K, each for itself and for any uncalculated orderings that are assigned to it. Its values are their averages with those weights, scaled to add up to one, at every temperature, and a spread is their weighted standard deviation. Each is a periodic ordering, so disorder within a crystal isn't included.
| At 300 K | Value | Error bar | The bar covers | Spread among orderings |
| --- | --- | --- | --- | --- |
| Volume expansion, first order (10⁻⁶/K) | 71.2 | ±9.2 | supercell, mesh and strain; the two theories | 1.6 |
| Volume expansion, quasi-harmonic over volume (10⁻⁶/K) | 79.6 | ±8.5 | the two theories; the fit's range | 0.7 |
| Grüneisen parameter, αBV/Cv | 0.97 | ±0.13 | supercell, mesh and strain; the two theories | 0.03 |
| Cp (J/(K mol of atoms)) | 15.83 | ±0.09 | supercell, mesh and strain; the expansion's bar | 0.01 |
| Vibrational entropy (J/(K mol of atoms)) | 17.98 | ±0.01 | supercell, mesh and strain | 0.01 |
| Static bulk modulus (GPa) | 34.9 | ±0.1 | supercell, mesh and strain | 0.2 |
| Bulk modulus, quasi-harmonic over volume (GPa) | 28.8 | ±0.5 | the fit's range | 0.2 |
| Cp (J/(g K)) | 0.638 | ±0.004 | supercell, mesh and strain; the expansion's bar | 0.000 |
| Debye temperature of the hot limit, from the mean square frequency (K) | 2458 | not calculated | nothing | 0 |

Linear expansion of ordering F2-1 at 300 K, to first order (10⁻⁶/K)
| Run | Along a | Along b | Along c | Least principal value | Middle | Greatest |
| --- | --- | --- | --- | --- | --- | --- |
| Main | 33.6 | 33.5 | 4.1 | 3.6 | 27.7 | 40.9 |
| Repeated with other settings | 32.1 | 34.2 | 1.1 | 0.9 | 24.6 | 42.8 |

Against temperature
| T (K) | Volume expansion, first order (10⁻⁶/K) | Volume expansion, quasi-harmonic over volume (10⁻⁶/K) | Cp, first order (J/(g K)) | Bulk modulus, quasi-harmonic over volume (GPa) |
| --- | --- | --- | --- | --- |
| 100 | 39.6 | 40.5 | 0.283 | 31.4 |
| 200 | 59.7 | 63.6 | 0.494 | 30.2 |
| 300 | 71.2 | 79.6 | 0.638 | 28.8 |
| 400 | 77.8 | 92.0 | 0.732 | 27.2 |
| 600 | 84.0 | 114.4 | 0.837 | 23.6 |

Sources of the error bar on the first-order volume expansion of ordering F2-1, added in quadrature
| Source | Arithmetic | Change (10⁻⁶/K) |
| --- | --- | --- |
| supercell, mesh and strain | 68.22 − 72.22 | −4.00 |
| the two theories | 79.23 − 72.22 | 7.01 |

Limits and warnings
Each error bar is the weighted mean of the orderings' own.
No bar covers anharmonicity beyond the quasi-harmonic level or the functional's error.
With the force constants interpolated between the supercell's own wave vectors, ordering F2-2 has imaginary modes down to 0.07i THz, which are left out of any sum that meets them. They may be artefacts of that interpolation.
In ordering F2-1 48% of the rms force at 100 K isn't harmonic, so its values at that temperature and above are rough.
In ordering F2-2 49% of the rms force at 100 K isn't harmonic, so its values at that temperature and above are rough.
No separate long-range electric term is added to the phonons, so the splitting of longitudinal from transverse optical modes is missing at Γ and rough near it.
Values above room temperature assume that the phase survives.

Wall time and hardware
The relaxation and the phonons at rest, under strain and at each volume, with their tests, in the learned potential, for ordering F2-1 (48 atoms in the cell): 105 s on one H100 and 20 CPU cores, both shared with up to five other calculations.
The relaxation and the phonons at rest, under strain and at each volume, with their tests, in the learned potential, for ordering F2-2 (48 atoms in the cell): 33 s on one H100 and 20 CPU cores, both shared with up to five other calculations.
